# Tests for magnetic moments: Al5N3P2O12

The nominal charges in Al5N3P2O12 are Al +3, N +5, P -3 and O -2.

Our DFT code, spin-polarised r²SCAN, polymorph S2, seeded moments: parallel (some lines and columns)
Crystal: 44 atoms, lattice volume = 554.067 Å³
Starting moments: Σ|m| = 44 μB on 44 of 44 sites
SCF iter   1: F=-24410.615200 eV  dr2=7.55e1  M=0.000 μB ∫|m|=2.745 μB
SCF iter   2: F=-24436.127681 eV  dr2=1.98e1  M=0.000 μB ∫|m|=1.863 μB
SCF iter  10: F=-24442.471782 eV  dr2=2.62e-5  M=0.000 μB ∫|m|=0.038 μB
SCF iter  18: F=-24442.471839 eV  dr2=1.10e-11  M=0.000 μB ∫|m|=0.000 μB
SCF converged after 18 iterations
Magnetization: 0.0000 μB (112.0000 up, 112.0000 down)
Absolute magnetization: 0.0000 μB (∫|ρ↑−ρ↓|, with the PAW one-centre terms)
E sigma→0 (E₀):  -24442.471839 eV

Our DFT code, spin-polarised r²SCAN, polymorph S2, seeded moments: opposed 1 (some lines and columns)
Crystal: 44 atoms, lattice volume = 554.067 Å³
Starting moments: Σ|m| = 44 μB on 44 of 44 sites
SCF iter   1: F=-24410.146657 eV  dr2=7.38e1  M=0.000 μB ∫|m|=7.242 μB
SCF iter   2: F=-24435.284538 eV  dr2=1.95e1  M=0.000 μB ∫|m|=6.106 μB
SCF iter  11: F=-24442.471161 eV  dr2=1.50e-5  M=0.000 μB ∫|m|=0.109 μB
SCF iter  20: F=-24442.471839 eV  dr2=6.39e-12  M=0.000 μB ∫|m|=0.000 μB
SCF converged after 20 iterations
Magnetization: 0.0000 μB (112.0000 up, 112.0000 down)
Absolute magnetization: 0.0001 μB (∫|ρ↑−ρ↓|, with the PAW one-centre terms)
E sigma→0 (E₀):  -24442.471839 eV

Our DFT code, spin-polarised r²SCAN, polymorph S2, seeded moments: opposed 2 (some lines and columns)
Crystal: 44 atoms, lattice volume = 554.067 Å³
Starting moments: Σ|m| = 44 μB on 44 of 44 sites
SCF iter   1: F=-24410.187407 eV  dr2=7.41e1  M=0.000 μB ∫|m|=6.393 μB
SCF iter   2: F=-24435.396885 eV  dr2=1.96e1  M=0.000 μB ∫|m|=5.334 μB
SCF iter  11: F=-24442.471158 eV  dr2=2.01e-5  M=0.000 μB ∫|m|=0.104 μB
SCF iter  20: F=-24442.471839 eV  dr2=8.01e-12  M=0.000 μB ∫|m|=0.000 μB
SCF converged after 20 iterations
Magnetization: 0.0000 μB (112.0000 up, 112.0000 down)
Absolute magnetization: 0.0001 μB (∫|ρ↑−ρ↓|, with the PAW one-centre terms)
E sigma→0 (E₀):  -24442.471839 eV

Our DFT code, spin-polarised r²SCAN, polymorph S11, seeded moments: parallel (some lines and columns)
Crystal: 44 atoms, lattice volume = 565.521 Å³
Starting moments: Σ|m| = 44 μB on 44 of 44 sites
SCF iter   1: F=-24410.386732 eV  dr2=7.56e1  M=0.000 μB ∫|m|=2.761 μB
SCF iter   2: F=-24435.829012 eV  dr2=1.98e1  M=0.000 μB ∫|m|=1.880 μB
SCF iter  10: F=-24442.036626 eV  dr2=1.19e-5  M=0.000 μB ∫|m|=0.065 μB
SCF iter  18: F=-24442.036765 eV  dr2=7.07e-12  M=0.000 μB ∫|m|=0.000 μB
SCF converged after 18 iterations
Magnetization: 0.0000 μB (112.0000 up, 112.0000 down)
Absolute magnetization: 0.0000 μB (∫|ρ↑−ρ↓|, with the PAW one-centre terms)
E sigma→0 (E₀):  -24442.036765 eV

Our DFT code, spin-polarised r²SCAN, polymorph S11, seeded moments: opposed 1 (some lines and columns)
Crystal: 44 atoms, lattice volume = 565.521 Å³
Starting moments: Σ|m| = 44 μB on 44 of 44 sites
SCF iter   1: F=-24409.875294 eV  dr2=7.39e1  M=0.000 μB ∫|m|=7.586 μB
SCF iter   2: F=-24434.886895 eV  dr2=1.95e1  M=0.000 μB ∫|m|=6.412 μB
SCF iter  11: F=-24442.036000 eV  dr2=1.81e-5  M=0.000 μB ∫|m|=0.135 μB
SCF iter  20: F=-24442.036765 eV  dr2=5.85e-12  M=0.000 μB ∫|m|=0.000 μB
SCF converged after 20 iterations
Magnetization: 0.0000 μB (112.0000 up, 112.0000 down)
Absolute magnetization: 0.0001 μB (∫|ρ↑−ρ↓|, with the PAW one-centre terms)
E sigma→0 (E₀):  -24442.036765 eV

Our DFT code, spin-polarised r²SCAN, polymorph S11, seeded moments: opposed 2 (some lines and columns)
Crystal: 44 atoms, lattice volume = 565.521 Å³
Starting moments: Σ|m| = 44 μB on 44 of 44 sites
SCF iter   1: F=-24410.016246 eV  dr2=7.41e1  M=0.000 μB ∫|m|=6.373 μB
SCF iter   2: F=-24435.116769 eV  dr2=1.95e1  M=0.000 μB ∫|m|=5.332 μB
SCF iter  11: F=-24442.036112 eV  dr2=1.40e-5  M=0.000 μB ∫|m|=0.103 μB
SCF iter  20: F=-24442.036765 eV  dr2=8.09e-12  M=0.000 μB ∫|m|=0.000 μB
SCF converged after 20 iterations
Magnetization: 0.0000 μB (112.0000 up, 112.0000 down)
Absolute magnetization: 0.0000 μB (∫|ρ↑−ρ↓|, with the PAW one-centre terms)
E sigma→0 (E₀):  -24442.036765 eV

Our DFT code, spin-polarised r²SCAN, polymorph S15, seeded moments: parallel (some lines and columns)
Crystal: 44 atoms, lattice volume = 564.824 Å³
Starting moments: Σ|m| = 44 μB on 44 of 44 sites
SCF iter   1: F=-24410.417368 eV  dr2=7.55e1  M=0.000 μB ∫|m|=2.760 μB
SCF iter   2: F=-24435.803488 eV  dr2=1.98e1  M=0.000 μB ∫|m|=1.877 μB
SCF iter  10: F=-24442.015189 eV  dr2=1.06e-5  M=0.000 μB ∫|m|=0.060 μB
SCF iter  18: F=-24442.015308 eV  dr2=5.94e-12  M=0.000 μB ∫|m|=0.000 μB
SCF converged after 18 iterations
Magnetization: 0.0000 μB (112.0000 up, 112.0000 down)
Absolute magnetization: 0.0000 μB (∫|ρ↑−ρ↓|, with the PAW one-centre terms)
E sigma→0 (E₀):  -24442.015308 eV

Our DFT code, spin-polarised r²SCAN, polymorph S15, seeded moments: opposed 1 (some lines and columns)
Crystal: 44 atoms, lattice volume = 564.824 Å³
Starting moments: Σ|m| = 44 μB on 44 of 44 sites
SCF iter   1: F=-24409.891955 eV  dr2=7.38e1  M=0.000 μB ∫|m|=7.591 μB
SCF iter   2: F=-24434.857383 eV  dr2=1.95e1  M=0.000 μB ∫|m|=6.414 μB
SCF iter  11: F=-24442.014537 eV  dr2=1.79e-5  M=0.000 μB ∫|m|=0.135 μB
SCF iter  20: F=-24442.015308 eV  dr2=4.63e-12  M=0.000 μB ∫|m|=0.000 μB
SCF converged after 20 iterations
Magnetization: 0.0000 μB (112.0000 up, 112.0000 down)
Absolute magnetization: 0.0000 μB (∫|ρ↑−ρ↓|, with the PAW one-centre terms)
E sigma→0 (E₀):  -24442.015308 eV

Our DFT code, spin-polarised r²SCAN, polymorph S15, seeded moments: opposed 2 (some lines and columns)
Crystal: 44 atoms, lattice volume = 564.824 Å³
Starting moments: Σ|m| = 44 μB on 44 of 44 sites
SCF iter   1: F=-24410.135547 eV  dr2=7.40e1  M=0.000 μB ∫|m|=5.885 μB
SCF iter   2: F=-24435.125926 eV  dr2=1.96e1  M=0.000 μB ∫|m|=4.897 μB
SCF iter  11: F=-24442.014882 eV  dr2=9.81e-6  M=0.000 μB ∫|m|=0.064 μB
SCF iter  20: F=-24442.015308 eV  dr2=2.62e-12  M=0.000 μB ∫|m|=0.000 μB
SCF converged after 20 iterations
Magnetization: 0.0000 μB (112.0000 up, 112.0000 down)
Absolute magnetization: 0.0000 μB (∫|ρ↑−ρ↓|, with the PAW one-centre terms)
E sigma→0 (E₀):  -24442.015308 eV

Our DFT code, spin-polarised r²SCAN, polymorph S3, seeded moments: parallel (some lines and columns)
Crystal: 44 atoms, lattice volume = 559.878 Å³
Starting moments: Σ|m| = 44 μB on 44 of 44 sites
SCF iter   1: F=-24410.734591 eV  dr2=7.55e1  M=0.000 μB ∫|m|=2.751 μB
SCF iter   2: F=-24436.113241 eV  dr2=1.98e1  M=0.000 μB ∫|m|=1.868 μB
SCF iter  10: F=-24442.374716 eV  dr2=8.33e-6  M=0.000 μB ∫|m|=0.054 μB
SCF iter  18: F=-24442.374810 eV  dr2=1.52e-11  M=0.000 μB ∫|m|=0.000 μB
SCF converged after 18 iterations
Magnetization: 0.0000 μB (112.0000 up, 112.0000 down)
Absolute magnetization: 0.0001 μB (∫|ρ↑−ρ↓|, with the PAW one-centre terms)
E sigma→0 (E₀):  -24442.374810 eV

Our DFT code, spin-polarised r²SCAN, polymorph S3, seeded moments: opposed 1 (some lines and columns)
Crystal: 44 atoms, lattice volume = 559.878 Å³
Starting moments: Σ|m| = 44 μB on 44 of 44 sites
SCF iter   1: F=-24410.204025 eV  dr2=7.38e1  M=0.000 μB ∫|m|=7.605 μB
SCF iter   2: F=-24435.155247 eV  dr2=1.96e1  M=0.000 μB ∫|m|=6.429 μB
SCF iter  11: F=-24442.374019 eV  dr2=1.78e-5  M=0.000 μB ∫|m|=0.137 μB
SCF iter  20: F=-24442.374810 eV  dr2=7.23e-12  M=0.000 μB ∫|m|=0.000 μB
SCF converged after 20 iterations
Magnetization: 0.0000 μB (112.0000 up, 112.0000 down)
Absolute magnetization: 0.0001 μB (∫|ρ↑−ρ↓|, with the PAW one-centre terms)
E sigma→0 (E₀):  -24442.374810 eV

Our DFT code, spin-polarised r²SCAN, polymorph S3, seeded moments: opposed 2 (some lines and columns)
Crystal: 44 atoms, lattice volume = 559.878 Å³
Starting moments: Σ|m| = 44 μB on 44 of 44 sites
SCF iter   1: F=-24410.418828 eV  dr2=7.40e1  M=0.000 μB ∫|m|=6.417 μB
SCF iter   2: F=-24435.360976 eV  dr2=1.97e1  M=0.000 μB ∫|m|=5.354 μB
SCF iter  11: F=-24442.374176 eV  dr2=1.38e-5  M=0.000 μB ∫|m|=0.105 μB
SCF iter  20: F=-24442.374810 eV  dr2=6.41e-12  M=0.000 μB ∫|m|=0.000 μB
SCF converged after 20 iterations
Magnetization: 0.0000 μB (112.0000 up, 112.0000 down)
Absolute magnetization: 0.0001 μB (∫|ρ↑−ρ↓|, with the PAW one-centre terms)
E sigma→0 (E₀):  -24442.374810 eV

Our DFT code, spin-polarised r²SCAN, polymorph S4, seeded moments: parallel (some lines and columns)
Crystal: 44 atoms, lattice volume = 555.797 Å³
Starting moments: Σ|m| = 44 μB on 44 of 44 sites
SCF iter   1: F=-24410.214036 eV  dr2=7.56e1  M=0.000 μB ∫|m|=2.750 μB
SCF iter   2: F=-24435.689682 eV  dr2=1.99e1  M=0.000 μB ∫|m|=1.872 μB
SCF iter  10: F=-24442.055341 eV  dr2=2.67e-5  M=0.000 μB ∫|m|=0.036 μB
SCF iter  19: F=-24442.055394 eV  dr2=9.21e-12  M=0.000 μB ∫|m|=0.000 μB
SCF converged after 19 iterations
Magnetization: 0.0000 μB (112.0000 up, 112.0000 down)
Absolute magnetization: 0.0000 μB (∫|ρ↑−ρ↓|, with the PAW one-centre terms)
E sigma→0 (E₀):  -24442.055394 eV

Our DFT code, spin-polarised r²SCAN, polymorph S4, seeded moments: opposed 1 (some lines and columns)
Crystal: 44 atoms, lattice volume = 555.797 Å³
Starting moments: Σ|m| = 44 μB on 44 of 44 sites
SCF iter   1: F=-24409.656422 eV  dr2=7.40e1  M=0.000 μB ∫|m|=7.489 μB
SCF iter   2: F=-24434.785661 eV  dr2=1.96e1  M=0.000 μB ∫|m|=6.342 μB
SCF iter  11: F=-24442.054633 eV  dr2=1.29e-5  M=0.000 μB ∫|m|=0.136 μB
SCF iter  21: F=-24442.055394 eV  dr2=5.75e-12  M=0.000 μB ∫|m|=0.000 μB
SCF converged after 21 iterations
Magnetization: 0.0000 μB (112.0000 up, 112.0000 down)
Absolute magnetization: 0.0000 μB (∫|ρ↑−ρ↓|, with the PAW one-centre terms)
E sigma→0 (E₀):  -24442.055394 eV

Our DFT code, spin-polarised r²SCAN, polymorph S4, seeded moments: opposed 2 (some lines and columns)
Crystal: 44 atoms, lattice volume = 555.797 Å³
Starting moments: Σ|m| = 44 μB on 44 of 44 sites
SCF iter   1: F=-24409.969342 eV  dr2=7.40e1  M=0.000 μB ∫|m|=6.050 μB
SCF iter   2: F=-24435.047985 eV  dr2=1.96e1  M=0.000 μB ∫|m|=5.050 μB
SCF iter  11: F=-24442.054964 eV  dr2=9.65e-6  M=0.000 μB ∫|m|=0.064 μB
SCF iter  20: F=-24442.055394 eV  dr2=3.94e-12  M=0.000 μB ∫|m|=0.000 μB
SCF converged after 20 iterations
Magnetization: 0.0000 μB (112.0000 up, 112.0000 down)
Absolute magnetization: 0.0000 μB (∫|ρ↑−ρ↓|, with the PAW one-centre terms)
E sigma→0 (E₀):  -24442.055394 eV

Our DFT code, spin-polarised r²SCAN, polymorph S6, seeded moments: parallel (some lines and columns)
Crystal: 44 atoms, lattice volume = 554.406 Å³
Starting moments: Σ|m| = 44 μB on 44 of 44 sites
SCF iter   1: F=-24410.231497 eV  dr2=7.54e1  M=0.000 μB ∫|m|=2.748 μB
SCF iter   2: F=-24435.655175 eV  dr2=1.98e1  M=0.000 μB ∫|m|=1.869 μB
SCF iter  10: F=-24442.008758 eV  dr2=2.58e-5  M=0.000 μB ∫|m|=0.035 μB
SCF iter  19: F=-24442.008809 eV  dr2=7.13e-12  M=0.000 μB ∫|m|=0.000 μB
SCF converged after 19 iterations
Magnetization: 0.0000 μB (112.0000 up, 112.0000 down)
Absolute magnetization: 0.0000 μB (∫|ρ↑−ρ↓|, with the PAW one-centre terms)
E sigma→0 (E₀):  -24442.008809 eV

Our DFT code, spin-polarised r²SCAN, polymorph S6, seeded moments: opposed 1 (some lines and columns)
Crystal: 44 atoms, lattice volume = 554.406 Å³
Starting moments: Σ|m| = 44 μB on 44 of 44 sites
SCF iter   1: F=-24409.674734 eV  dr2=7.38e1  M=0.000 μB ∫|m|=7.492 μB
SCF iter   2: F=-24434.752543 eV  dr2=1.96e1  M=0.000 μB ∫|m|=6.343 μB
SCF iter  11: F=-24442.008037 eV  dr2=1.25e-5  M=0.000 μB ∫|m|=0.137 μB
SCF iter  21: F=-24442.008809 eV  dr2=3.09e-12  M=0.000 μB ∫|m|=0.000 μB
SCF converged after 21 iterations
Magnetization: 0.0000 μB (112.0000 up, 112.0000 down)
Absolute magnetization: 0.0000 μB (∫|ρ↑−ρ↓|, with the PAW one-centre terms)
E sigma→0 (E₀):  -24442.008809 eV

Our DFT code, spin-polarised r²SCAN, polymorph S6, seeded moments: opposed 2 (some lines and columns)
Crystal: 44 atoms, lattice volume = 554.406 Å³
Starting moments: Σ|m| = 44 μB on 44 of 44 sites
SCF iter   1: F=-24409.944950 eV  dr2=7.39e1  M=0.000 μB ∫|m|=6.117 μB
SCF iter   2: F=-24434.995476 eV  dr2=1.96e1  M=0.000 μB ∫|m|=5.086 μB
SCF iter  11: F=-24442.008375 eV  dr2=9.73e-6  M=0.000 μB ∫|m|=0.065 μB
SCF iter  20: F=-24442.008809 eV  dr2=4.82e-12  M=0.000 μB ∫|m|=0.000 μB
SCF converged after 20 iterations
Magnetization: 0.0000 μB (112.0000 up, 112.0000 down)
Absolute magnetization: 0.0000 μB (∫|ρ↑−ρ↓|, with the PAW one-centre terms)
E sigma→0 (E₀):  -24442.008809 eV

Our DFT code, spin-polarised r²SCAN, polymorph S7, seeded moments: parallel (some lines and columns)
Crystal: 44 atoms, lattice volume = 566.115 Å³
Starting moments: Σ|m| = 44 μB on 44 of 44 sites
SCF iter   1: F=-24410.387521 eV  dr2=7.56e1  M=0.000 μB ∫|m|=2.753 μB
SCF iter   2: F=-24435.902258 eV  dr2=1.97e1  M=0.000 μB ∫|m|=1.871 μB
SCF iter  10: F=-24442.111391 eV  dr2=9.36e-6  M=0.000 μB ∫|m|=0.051 μB
SCF iter  18: F=-24442.111476 eV  dr2=3.39e-11  M=0.000 μB ∫|m|=0.000 μB
SCF converged after 18 iterations
Magnetization: 0.0000 μB (112.0000 up, 112.0000 down)
Absolute magnetization: 0.0000 μB (∫|ρ↑−ρ↓|, with the PAW one-centre terms)
E sigma→0 (E₀):  -24442.111476 eV

Our DFT code, spin-polarised r²SCAN, polymorph S7, seeded moments: opposed 1 (some lines and columns)
Crystal: 44 atoms, lattice volume = 566.115 Å³
Starting moments: Σ|m| = 44 μB on 44 of 44 sites
SCF iter   1: F=-24409.863808 eV  dr2=7.40e1  M=0.000 μB ∫|m|=7.586 μB
SCF iter   2: F=-24434.951683 eV  dr2=1.95e1  M=0.000 μB ∫|m|=6.417 μB
SCF iter  11: F=-24442.110682 eV  dr2=1.82e-5  M=0.000 μB ∫|m|=0.138 μB
SCF iter  21: F=-24442.111476 eV  dr2=6.97e-12  M=0.000 μB ∫|m|=0.000 μB
SCF converged after 21 iterations
Magnetization: 0.0000 μB (112.0000 up, 112.0000 down)
Absolute magnetization: 0.0000 μB (∫|ρ↑−ρ↓|, with the PAW one-centre terms)
E sigma→0 (E₀):  -24442.111476 eV

Our DFT code, spin-polarised r²SCAN, polymorph S7, seeded moments: opposed 2 (some lines and columns)
Crystal: 44 atoms, lattice volume = 566.115 Å³
Starting moments: Σ|m| = 44 μB on 44 of 44 sites
SCF iter   1: F=-24410.153077 eV  dr2=7.41e1  M=0.000 μB ∫|m|=6.222 μB
SCF iter   2: F=-24435.171688 eV  dr2=1.96e1  M=0.000 μB ∫|m|=5.163 μB
SCF iter  11: F=-24442.111024 eV  dr2=9.02e-6  M=0.000 μB ∫|m|=0.067 μB
SCF iter  20: F=-24442.111476 eV  dr2=8.32e-12  M=0.000 μB ∫|m|=0.000 μB
SCF converged after 20 iterations
Magnetization: 0.0000 μB (112.0000 up, 112.0000 down)
Absolute magnetization: 0.0000 μB (∫|ρ↑−ρ↓|, with the PAW one-centre terms)
E sigma→0 (E₀):  -24442.111476 eV

Our DFT code, spin-polarised r²SCAN, polymorph S8, seeded moments: parallel (some lines and columns)
Crystal: 44 atoms, lattice volume = 565.358 Å³
Starting moments: Σ|m| = 44 μB on 44 of 44 sites
SCF iter   1: F=-24410.447435 eV  dr2=7.55e1  M=0.000 μB ∫|m|=2.751 μB
SCF iter   2: F=-24435.886685 eV  dr2=1.97e1  M=0.000 μB ∫|m|=1.869 μB
SCF iter  10: F=-24442.092023 eV  dr2=1.13e-5  M=0.000 μB ∫|m|=0.057 μB
SCF iter  18: F=-24442.092130 eV  dr2=1.81e-11  M=0.000 μB ∫|m|=0.000 μB
SCF converged after 18 iterations
Magnetization: 0.0000 μB (112.0000 up, 112.0000 down)
Absolute magnetization: 0.0000 μB (∫|ρ↑−ρ↓|, with the PAW one-centre terms)
E sigma→0 (E₀):  -24442.092130 eV

Our DFT code, spin-polarised r²SCAN, polymorph S8, seeded moments: opposed 1 (some lines and columns)
Crystal: 44 atoms, lattice volume = 565.358 Å³
Starting moments: Σ|m| = 44 μB on 44 of 44 sites
SCF iter   1: F=-24409.928515 eV  dr2=7.38e1  M=0.000 μB ∫|m|=7.603 μB
SCF iter   2: F=-24434.930701 eV  dr2=1.95e1  M=0.000 μB ∫|m|=6.433 μB
SCF iter  11: F=-24442.091327 eV  dr2=1.91e-5  M=0.000 μB ∫|m|=0.138 μB
SCF iter  21: F=-24442.092130 eV  dr2=6.31e-12  M=0.000 μB ∫|m|=0.000 μB
SCF converged after 21 iterations
Magnetization: 0.0000 μB (112.0000 up, 112.0000 down)
Absolute magnetization: 0.0000 μB (∫|ρ↑−ρ↓|, with the PAW one-centre terms)
E sigma→0 (E₀):  -24442.092130 eV

Our DFT code, spin-polarised r²SCAN, polymorph S8, seeded moments: opposed 2 (some lines and columns)
Crystal: 44 atoms, lattice volume = 565.358 Å³
Starting moments: Σ|m| = 44 μB on 44 of 44 sites
SCF iter   1: F=-24410.076250 eV  dr2=7.40e1  M=0.000 μB ∫|m|=6.568 μB
SCF iter   2: F=-24435.099110 eV  dr2=1.96e1  M=0.000 μB ∫|m|=5.505 μB
SCF iter  11: F=-24442.091412 eV  dr2=1.46e-5  M=0.000 μB ∫|m|=0.109 μB
SCF iter  21: F=-24442.092130 eV  dr2=4.41e-12  M=0.000 μB ∫|m|=0.000 μB
SCF converged after 21 iterations
Magnetization: 0.0000 μB (112.0000 up, 112.0000 down)
Absolute magnetization: 0.0000 μB (∫|ρ↑−ρ↓|, with the PAW one-centre terms)
E sigma→0 (E₀):  -24442.092130 eV

Our DFT code, spin-polarised r²SCAN, polymorph S9, seeded moments: parallel (some lines and columns)
Crystal: 44 atoms, lattice volume = 565.789 Å³
Starting moments: Σ|m| = 44 μB on 44 of 44 sites
SCF iter   1: F=-24410.355874 eV  dr2=7.58e1  M=0.000 μB ∫|m|=2.765 μB
SCF iter   2: F=-24435.790534 eV  dr2=1.99e1  M=0.000 μB ∫|m|=1.885 μB
SCF iter  10: F=-24442.027273 eV  dr2=1.17e-5  M=0.000 μB ∫|m|=0.060 μB
SCF iter  18: F=-24442.027392 eV  dr2=2.86e-11  M=0.000 μB ∫|m|=0.000 μB
SCF converged after 18 iterations
Magnetization: 0.0000 μB (112.0000 up, 112.0000 down)
Absolute magnetization: 0.0000 μB (∫|ρ↑−ρ↓|, with the PAW one-centre terms)
E sigma→0 (E₀):  -24442.027392 eV

Our DFT code, spin-polarised r²SCAN, polymorph S9, seeded moments: opposed 1 (some lines and columns)
Crystal: 44 atoms, lattice volume = 565.789 Å³
Starting moments: Σ|m| = 44 μB on 44 of 44 sites
SCF iter   1: F=-24409.838418 eV  dr2=7.41e1  M=0.000 μB ∫|m|=7.589 μB
SCF iter   2: F=-24434.852129 eV  dr2=1.96e1  M=0.000 μB ∫|m|=6.418 μB
SCF iter  11: F=-24442.026626 eV  dr2=1.78e-5  M=0.000 μB ∫|m|=0.135 μB
SCF iter  20: F=-24442.027392 eV  dr2=6.58e-12  M=0.000 μB ∫|m|=0.000 μB
SCF converged after 20 iterations
Magnetization: 0.0000 μB (112.0000 up, 112.0000 down)
Absolute magnetization: 0.0000 μB (∫|ρ↑−ρ↓|, with the PAW one-centre terms)
E sigma→0 (E₀):  -24442.027392 eV

Our DFT code, spin-polarised r²SCAN, polymorph S9, seeded moments: opposed 2 (some lines and columns)
Crystal: 44 atoms, lattice volume = 565.789 Å³
Starting moments: Σ|m| = 44 μB on 44 of 44 sites
SCF iter   1: F=-24410.080911 eV  dr2=7.43e1  M=0.000 μB ∫|m|=5.890 μB
SCF iter   2: F=-24435.125208 eV  dr2=1.97e1  M=0.000 μB ∫|m|=4.905 μB
SCF iter  11: F=-24442.026965 eV  dr2=9.78e-6  M=0.000 μB ∫|m|=0.064 μB
SCF iter  20: F=-24442.027392 eV  dr2=5.82e-12  M=0.000 μB ∫|m|=0.000 μB
SCF converged after 20 iterations
Magnetization: 0.0000 μB (112.0000 up, 112.0000 down)
Absolute magnetization: 0.0000 μB (∫|ρ↑−ρ↓|, with the PAW one-centre terms)
E sigma→0 (E₀):  -24442.027392 eV
